# Thermal expansion and heat capacity: ScTl8FeBr12Cl2, polymorph S921

The nominal charges in ScTl8FeBr12Cl2 are Sc +3, Tl +1, Fe +3, Br -1 and Cl -1.

Thermal expansion and heat capacity of polymorph S921, from harmonic phonons in the learned potential
| T (K) | Heat capacity at a fixed cell (J/(K mol of atoms)) | Vibrational entropy (J/(K mol of atoms)) |
| --- | --- | --- |
| 50 | 15.92 | 14.50 |
| 100 | 21.24 | 27.54 |
| 150 | 23.03 | 36.54 |
| 200 | 23.80 | 43.29 |
| 250 | 24.19 | 48.64 |
| 300 | 24.41 | 53.07 |
| 350 | 24.54 | 56.85 |
| 400 | 24.63 | 60.13 |
| 450 | 24.70 | 63.04 |
| 500 | 24.74 | 65.64 |
| 600 | 24.80 | 70.16 |
| 700 | 24.84 | 73.98 |
| 800 | 24.86 | 77.30 |
| 900 | 24.88 | 80.23 |
| 1000 | 24.89 | 82.85 |

Limits and warnings
Polymorph S921's thermal expansion couldn't be calculated. To first order, warming to 300 K would strain it by 0.2% in the mean and 6.2% along one direction, and that theory is used only up to 1.7% and 3%. On the 10×8×8 mesh that gives the expansion, which can miss softer modes between its points, its lowest interpolated branch reaches 0.06i THz, and so soft a branch can make the strains from warming far too large.
With the force constants interpolated between the supercell's own wave vectors, S921 has imaginary modes down to 0.06i THz, which are left out of any sum that meets them. At q = (−1/13, −1/13, −1/13) in the conventional cell's reciprocal axes, interpolation gives 0.06i THz, and a supercell that holds that wave vector gives 0.14 THz. So that mode is an artefact of the interpolation.
The potential has no spins, so magnetic order, its heat capacity and its coupling to the lattice are left out.
In S921 58% of the rms force at 600 K isn't harmonic, so its values at that temperature and above are rough.
For Tl in S921 48% of the rms force isn't harmonic at 300 K, so that element's motion is rough from there.
No separate long-range electric term is added to the phonons, so the splitting of longitudinal from transverse optical modes is missing at Γ and rough near it.
Values above room temperature assume that the phase survives.

Wall time and hardware
The relaxation and the phonons at rest, under strain and at each volume, with their tests, in the learned potential, for S921 (24 atoms in the cell): 39 s on one H100 and 20 CPU cores, both shared with up to five other calculations.
